# Phonons of Hg2Sb2O7 in DFT: K2TlAgHg2Sb6O18

Calculated with VASP (r²SCAN+rVV10) and phonopy.

## The displacements

| Run | Atom | Displacement (Å) | Energy above the undisplaced cell (meV) | Restoring force over displacement (eV/Å²) | Electronic steps |
| --- | --- | --- | --- | --- | --- |
| 1 | O 1 | 0.0141 0.0141 0.0000 | 3.14 | 13.547 | 11 |
| 2 | O 33 | 0.0000 0.0200 −0.0000 | 1.68 | 7.895 | 10 |
| 3 | Sb 57 | 0.0000 0.0200 −0.0000 | 7.22 | 35.495 | 10 |
| 4 | Hg 73 | 0.0000 0.0200 −0.0000 | 1.86 | 7.620 | 13 |
| 5 | O 1 | −0.0141 −0.0141 0.0000 | 2.97 | 13.070 | 11 |
| 6 | O 33 | −0.0000 −0.0200 0.0000 | 1.68 | 7.897 | 11 |
| 7 | Sb 57 | −0.0000 −0.0200 0.0000 | 7.21 | 35.485 | 10 |
| 8 | Hg 73 | −0.0000 −0.0200 0.0000 | 1.87 | 7.548 | 11 |

## The run that the report quotes

```
DAV:   4    -0.161595234480E+04   -0.11121E-01   -0.11227E-01 12264   0.191E+00    0.191E+00
DAV:   5    -0.161595479965E+04   -0.24549E-02   -0.26858E-02 11944   0.133E+00    0.680E-01
DAV:   6    -0.161595488586E+04   -0.86208E-04   -0.50011E-03 12120   0.769E-01    0.153E-01
DAV:   7    -0.161595477911E+04    0.10675E-03   -0.14686E-03 12064   0.306E-01    0.111E-01
DAV:   8    -0.161595480361E+04   -0.24496E-04   -0.27695E-04 11960   0.128E-01    0.522E-02
DAV:   9    -0.161595480326E+04    0.34471E-06   -0.46026E-05  7376   0.720E-02    0.110E-02
DAV:  10    -0.161595480536E+04   -0.20928E-05   -0.16665E-05  7064   0.375E-02
   1 F= -.16159548E+04 E0= -.16159548E+04  d E =-.115452E-21
```

```
  FREE ENERGIE OF THE ION-ELECTRON SYSTEM (eV)
  ---------------------------------------------------
  free  energy   TOTEN  =     -1615.95480536 eV

  energy  without entropy=    -1615.95480536  energy(sigma->0) =    -1615.95480536
 POSITION                                       TOTAL-FORCE (eV/Angst)
 -----------------------------------------------------------------------------------
      3.15998      5.18782      5.18782        -0.048231      0.119433     -0.089777
      3.15998      0.00000      0.00000        -0.004572     -0.005298      0.004447
      8.34780      5.18782      0.00000        -0.003512      0.003230     -0.002642
      8.34780      0.00000      5.18782        -0.002928     -0.005091      0.001079
      5.18782      5.18782      3.15998        -0.016150      0.015883      0.002503
      5.18782      0.00000      8.34780         0.009185     -0.018516     -0.000234
      0.00000      5.18782      8.34780         0.005903      0.000128     -0.005534
      0.00000      0.00000      3.15998        -0.000035     -0.003113     -0.005025
      5.75389      7.78173      7.78173        -0.005074     -0.018479     -0.009179
      5.75389      2.59391      2.59391         0.000207      0.000336     -0.006103
      0.56607      7.78173      2.59391        -0.000325     -0.003130     -0.000007
      0.56607      2.59391      7.78173        -0.007803      0.015990      0.016172
      5.18782      7.21565      5.18782        -0.008716     -0.017046      0.008716
      5.18782      2.02783      0.00000         0.007234      0.001348      0.015548
      0.00000      7.21565      0.00000         0.000663      0.001932     -0.000663
      0.00000      2.02783      5.18782        -0.015548      0.001348     -0.007234
      9.80956      7.78173      7.78173         0.002416     -0.005264      0.000995
      9.80956      2.59391      2.59391         0.001733      0.003522     -0.002882
      4.62174      7.78173      2.59391         0.000868     -0.005529      0.004377
      4.62174      2.59391      7.78173        -0.037316      0.111600     -0.079675
      7.78173      7.78173      5.75389        -0.004377     -0.005529     -0.000868
      7.78173      2.59391      0.56607         0.002882      0.003522     -0.001733
      2.59391      7.78173      0.56607        -0.000995     -0.005264     -0.002416
      2.59391      2.59391      5.75389         0.079675      0.111600      0.037316
      5.18782      3.15998      5.18782        -0.043662      0.064909      0.043662
      5.18782      8.34780      0.00000        -0.000457     -0.008854     -0.000392
      0.00000      3.15998      0.00000        -0.001405      0.001563      0.001405
      0.00000      8.34780      5.18782         0.000392     -0.008854      0.000457
      7.78173      7.78173      9.80956         0.000007     -0.003130      0.000325
      7.78173      2.59391      4.62174         0.006103      0.000336     -0.000207
      2.59391      7.78173      4.62174         0.009179     -0.018479      0.005074
      2.59391      2.59391      9.80956        -0.016172      0.015990      0.007803
      5.18782      5.18782      0.00000        -0.002397      0.006147     -0.007046
      5.18782      0.00000      5.18782         0.003370     -0.013779     -0.003370
      0.00000      5.18782      5.18782         0.007046      0.006147      0.002397
      0.00000      0.00000      0.00000        -0.000894     -0.001791      0.000894
      5.18782      5.18782      7.21565         0.089777      0.119433      0.048231
      5.18782      0.00000      2.02783        -0.001079     -0.005091      0.002928
      0.00000      5.18782      2.02783         0.002642      0.003230      0.003512
      0.00000      0.00000      7.21565        -0.004447     -0.005298      0.004572
      7.21565      5.18782      5.18782        -0.002503      0.015883      0.016150
      7.21565      0.00000      0.00000         0.005025     -0.003113      0.000035
      2.02783      5.18782      0.00000         0.005534      0.000128     -0.005903
      2.02783      0.00000      5.18782         0.000234     -0.018516     -0.009185
      2.59391      2.59391      2.59391        -0.002346      0.006036     -0.007106
      2.59391      7.78173      7.78173         0.003389     -0.013793     -0.003389
      7.78173      2.59391      7.78173         0.007106      0.006036      0.002346
      7.78173      7.78173      2.59391        -0.000891     -0.001715      0.000891
      7.78173      5.75389      7.78173        -0.015434     -0.004079     -0.007184
      7.78173      0.56607      2.59391         0.000691     -0.003318     -0.000691
      2.59391      5.75389      2.59391         0.007184     -0.004079      0.015434
      2.59391      0.56607      7.78173        -0.008651     -0.021970      0.008651
      7.78173      9.80956      7.78173         0.000557     -0.003410      0.000350
      7.78173      4.62174      2.59391        -0.001220      0.006525      0.001220
      2.59391      9.80956      2.59391        -0.000350     -0.003410     -0.000557
      2.59391      4.62174      7.78173        -0.045382      0.069617      0.045382
      3.89086      3.91086      6.48477         0.007826     -0.709896     -0.007826
      3.89086      9.07868      1.29695         0.000088      0.014187     -0.000050
      9.07868      3.89086      1.29695        -0.000029     -0.010777      0.000029
      9.07868      9.07868      6.48477         0.000050      0.014187     -0.000088
      6.48477      6.48477      6.48477         0.058480      0.045336     -0.013878
      6.48477      1.29695      1.29695        -0.007403      0.004864     -0.001502
      1.29695      6.48477      1.29695        -0.007368      0.004695     -0.001307
      1.29695      1.29695      6.48477         0.057486      0.044936     -0.014247
      6.48477      3.89086      3.89086        -0.014143     -0.035741      0.014143
      6.48477      9.07868      9.07868        -0.001342      0.019571      0.001484
      1.29695      3.89086      9.07868        -0.013946     -0.035458      0.013946
      1.29695      9.07868      3.89086        -0.001484      0.019571      0.001342
      3.89086      6.48477      3.89086         0.013878      0.045336     -0.058480
      3.89086      1.29695      9.07868         0.014247      0.044936     -0.057486
      9.07868      6.48477      9.07868         0.001307      0.004695      0.007368
      9.07868      1.29695      3.89086         0.001502      0.004864      0.007403
      1.29695      1.29695      1.29695         0.002129      0.002101      0.000341
      1.29695      6.48477      6.48477        -0.026435      0.018307      0.003771
      6.48477      1.29695      6.48477        -0.025562      0.018678      0.004254
      6.48477      6.48477      1.29695         0.001542      0.001472     -0.000228
      3.89086      3.89086      1.29695        -0.000664     -0.011224     -0.000570
      3.89086      9.07868      6.48477        -0.000392      0.019789      0.000392
      9.07868      3.89086      6.48477         0.000570     -0.011224      0.000664
      9.07868      9.07868      1.29695         0.000078      0.004280     -0.000078
      1.29695      3.89086      3.89086        -0.003887     -0.027030      0.004003
      1.29695      9.07868      9.07868        -0.000142      0.009358      0.000142
      6.48477      3.89086      9.07868        -0.004003     -0.027030      0.003887
      6.48477      9.07868      3.89086        -0.000375      0.009737      0.000375
      3.89086      1.29695      3.89086        -0.004254      0.018678      0.025562
      3.89086      6.48477      9.07868        -0.003771      0.018307      0.026435
      9.07868      1.29695      9.07868        -0.000341      0.002101     -0.002129
      9.07868      6.48477      3.89086         0.000228      0.001472     -0.001542
 -----------------------------------------------------------------------------------
    total drift:                                0.000274     -0.002010     -0.000279
```

## Frequencies at the wave vectors that the supercell holds, in THz

(0.000, 0.500, 0.500): 1.73 1.73 2.01 2.01 2.18 2.18 2.34 2.34 2.67 2.67 2.85 2.85 3.62 3.62 4.84 4.84 5.38 5.38 5.42 5.42 5.63 5.63 6.32 6.32 7.02 7.02 7.64 7.64 7.76 7.76 8.41 8.41 9.12 9.12 9.57 9.57 10.51 10.51 10.63 10.63 11.36 11.36 11.84 11.84 12.53 12.53 12.64 12.64 13.66 13.66 14.61 14.61 14.81 14.81 19.15 19.15 19.54 19.54 20.83 20.83 22.07 22.07 23.98 23.98 25.01 25.01

Further known sources of error: the electrons' incomplete convergence; the phonons' missing dipole–dipole term.
